# Carrier masses: KGdAl8O14, polymorph F2

The nominal charges in KGdAl8O14 are K +1, Gd +3, Al +3 and O -2.

Conditions
Spin–orbit coupling is left out, though it's strong in the open f shell of Gd. So the moments are of spin alone, and wherever f states carry the current these values may be off by far more than their error bars.

Band edges (VASP, r²SCAN+U without spin–orbit coupling; interpolated by BoltzTraP2)
| State | Share that it stands for at 300 K | k-points | Valence top (eV) | Conduction bottom (eV) | Gap (eV) | Fit's miss at held-out points (meV) |
| --- | --- | --- | --- | --- | --- | --- |
| F2-1 | 0.90 | 114 | 4.611 | 9.435 | 4.824 | 1.1 |

Spins
U − J is 4.4 eV on Gd f, as fixed by linear response in this compound. The moments were started opposed, as in the lowest of the calculated orders, and the cell ended with 0.0 μB. That state is kept at every temperature.

Effective masses at 300 K and a net doping of 10¹⁷ per cm³, in mₑ (BoltzTraP2; the conductivity mass is the harmonic mean of three perpendicular axes; k and [u v w], a lattice direction within 8°, refer to the cell that was run, which may be oblique and unlike the conventional one, and directions in round brackets are Cartesian in its frame; ± is the largest change with a tenth of the k-points left out)
| State | Carriers | Edge at k | Valleys there, with spin | Band's width (eV) | Conductivity mass | Lightest | Heaviest | Density-of-states mass |
| --- | --- | --- | --- | --- | --- | --- | --- | --- |
| F2-1 | holes | (0.5, 0.5, 0) | 1 | 0.14 | 9.70 ± 0.09 | 4.0 along [−1 0 0] | over 30 along [−1 −1 −2] | 7.4 |
| F2-1 | electrons | (0, 0, 0) | 2 | 0.26 | 1.15 ± 0.02 | 0.93 along [−1 0 0] | 1.3 along [0 −1 0] | 0.97 |

The undoped crystal, with the gap for atoms at rest as these bands have it
| State | T (K) | Gap (eV) | N_c (per cm³) | N_v (per cm³) | Carriers of each kind (per cm³) |
| --- | --- | --- | --- | --- | --- |
| F2-1 | 300 | 4.82 | 2.4×10¹⁹ | 5.1×10²⁰ | 3.3×10⁻²¹ |
| F2-1 | 600 | 4.82 | 1.8×10²⁰ | 1.3×10²¹ | 2.6 |
| F2-1 | 900 | 4.82 | 7.3×10²⁰ | 2.2×10²¹ | 4.0×10⁷ |

The doped crystal at 300 K with one time between collisions (none for a conductivity mass over 3, and no Hall factor across an axis with such a mass)
| State | Carriers | Hall factor at 10¹⁷, for a field along the lightest, middle and heaviest axes |
| --- | --- | --- |
| F2-1 | electrons | 1.16, 1.12, 1.12 |

No mobility from the Boltzmann equation
For holes and electrons: Moments that heat has disordered would scatter the carriers and change their bands, which this calculation leaves out.

Wall time and hardware
VASP, r²SCAN+U, the density and the bands at 114 k-points, with their fit; 48 atoms; 6016 s on 16 CPUs (AMD EPYC)
BoltzTraP2, four fits of the bands with their transport sums; 48 atoms; 42 s on 4 CPUs (AMD EPYC)
BoltzTraP2, one fit with the sums for the Hall factor; 48 atoms; 41 s on 16 CPUs (AMD EPYC)
